# Ordering by a cluster expansion and Monte Carlo: Mn2Cu2Sn2O9

DFT here is VASP in r²SCAN+rVV10.

## The cells

The lattice of Mn2Cu2Sn2O9 (F2), in its primitive cell (Å, degrees and fractional coordinates), with the shared sites' fillings Mn 0.333, Cu 0.333, Sn 0.333
Cmmm; a 6.228, b 6.228, c 3.001, α 90.0, β 90.0, γ 105.9
Mn/Cu/Sn 0.500 0.500 0.500
Mn/Cu/Sn 0.500 0.000 0.000
Mn/Cu/Sn 0.000 0.000 0.500
Mn/Cu/Sn 0.000 0.500 0.000
O 0.060 0.320 0.500
O 0.940 0.680 0.500
O 0.320 0.060 0.500
O 0.680 0.940 0.500
O 0.629 0.371 0.000
O 0.371 0.629 0.000

The last line of VASP's OSZICAR on the fine mesh, in eV for the primitive cell
O1, 30 atoms: 1 F= -.35610877E+03 E0= -.35610877E+03  d E =-.432076E-21  mag=    12.0005
O2, 30 atoms: 1 F= -.35590110E+03 E0= -.35590108E+03  d E =-.461963E-04  mag=    12.0008
O3, 30 atoms: 1 F= -.35586820E+03 E0= -.35586820E+03  d E =-.804189E-14  mag=    14.0002
O4, 30 atoms: 1 F= -.35579371E+03 E0= -.35579167E+03  d E =-.408590E-02  mag=    13.9993
O5, 30 atoms: 1 F= -.35575285E+03 E0= -.35575285E+03  d E =-.939521E-12  mag=    14.0010
O6, 30 atoms: 1 F= -.35564696E+03 E0= -.35564696E+03  d E =-.282558E-05  mag=    13.9995
O7, 30 atoms: 1 F= -.35560555E+03 E0= -.35560555E+03  d E =-.825194E-11  mag=    10.0000
O8, 30 atoms: 1 F= -.35543169E+03 E0= -.35543169E+03  d E =-.342092E-10  mag=    14.0002
O9, 30 atoms: 1 F= -.35437255E+03 E0= -.35437255E+03  d E =-.136686E-14  mag=    11.9981
O10, 30 atoms: 1 F= -.35429863E+03 E0= -.35429861E+03  d E =-.232829E-04  mag=    14.0009
O11, 30 atoms: 1 F= -.35427301E+03 E0= -.35426450E+03  d E =-.170178E-01  mag=    13.8385
O12, 30 atoms: 1 F= -.35416152E+03 E0= -.35414835E+03  d E =-.263341E-01  mag=    13.9147
O13, 30 atoms: 1 F= -.35386568E+03 E0= -.35386568E+03  d E =-.715528E-05  mag=    12.0009

Orderings in DFT, in meV per atom from the lowest. Those without an earlier name are named O with their rank
| Ordering | Atoms | Space group | Volume (Å³/atom) | Gap in r²SCAN+rVV10 (eV) | DFT | Predicted with it left out |
| --- | --- | --- | --- | --- | --- | --- |
| O1 | 30 | C2/m | 11.27 | 0.495 | 0.00 | 3.63 |
| O2 | 30 | C2 | 11.16 | 0.105 | 6.92 | 13.21 |
| O3 | 30 | P1 | 11.27 | 0.665 | 8.02 | 10.75 |
| O4 | 30 | P1 | 11.19 | 0.173 | 10.57 | 7.90 |
| O5 | 30 | P1 | 11.18 | 0.364 | 11.86 | 12.25 |
| O6 | 30 | P1 | 11.30 | 0.525 | 15.39 | 14.10 |
| O7 | 30 | C2 | 11.06 | 0.266 | 16.77 | 38.80 |
| O8 | 30 | P1 | 11.25 | 0.211 | 22.57 | 23.55 |
| O9 | 30 | P1 | 11.10 | 0.292 | 57.87 | 72.40 |
| O10 | 30 | P1 | 11.28 | 0.115 | 60.34 | 53.29 |
| O11 | 30 | P1 | 11.28 | 0.000 | 61.48 | 50.88 |
| O12 | 30 | P1 | 11.14 | 0.000 | 65.35 | 46.34 |
| O13 | 30 | P1 | 11.19 | 0.496 | 74.77 | 82.53 |

## The lowest new orderings as DFT relaxed them

O1: a 6.920, b 6.920, c 8.116, α 110.0, β 110.0, γ 91.9
Mn 0.995 0.994 0.502
Sn 0.835 0.341 0.845
Cu 0.843 0.843 0.848
Sn 0.341 0.834 0.844
O 0.025 0.767 0.716
O 0.965 0.228 0.281
O 0.767 0.025 0.717
O 0.229 0.965 0.281
O 0.034 0.301 0.669
O 0.301 0.034 0.669
Cu 0.667 0.667 0.169
Sn 0.501 0.993 0.493
Cu 0.492 0.492 0.490
Sn 0.994 0.500 0.493
O 0.682 0.413 0.371
O 0.653 0.921 0.967
O 0.414 0.682 0.371
O 0.922 0.652 0.967
O 0.704 0.966 0.345
O 0.966 0.703 0.345
Mn 0.340 0.340 0.835
Mn 0.168 0.667 0.169
Cu 0.167 0.167 0.169
Mn 0.667 0.167 0.169
O 0.370 0.106 0.057
O 0.310 0.568 0.621
O 0.106 0.369 0.057
O 0.568 0.309 0.621
O 0.369 0.630 0.992
O 0.631 0.368 0.992
Energy 0.00 meV per atom.

O2: a 6.932, b 6.933, c 8.598, α 97.2, β 110.5, γ 114.3
Sn 0.283 0.443 0.844
Mn 0.155 0.500 0.167
Cu 0.844 0.006 0.837
Sn 0.346 0.997 0.835
O 0.070 0.071 0.742
O 0.633 0.960 0.934
O 0.990 0.329 0.912
O 0.716 0.692 0.757
O 0.463 0.631 0.095
O 0.540 0.349 0.909
Sn 0.934 0.439 0.491
Mn 0.835 0.507 0.845
Cu 0.505 0.007 0.498
Mn 0.997 0.989 0.490
O 0.752 0.077 0.422
O 0.270 0.958 0.578
O 0.664 0.327 0.593
O 0.362 0.698 0.401
O 0.131 0.640 0.753
O 0.223 0.378 0.582
Cu 0.676 0.508 0.168
Sn 0.497 0.510 0.500
Cu 0.161 0.993 0.168
Mn 0.668 0.987 0.168
O 0.395 0.027 0.086
O 0.933 0.944 0.256
O 0.276 0.309 0.249
O 0.024 0.677 0.080
O 0.775 0.631 0.426
O 0.872 0.367 0.240
Energy 6.92 meV per atom.

O3: a 6.901, b 6.996, c 8.641, α 97.2, β 110.5, γ 114.2
Sn 0.595 0.429 0.156
Sn 0.675 0.993 0.167
Cu 0.175 0.005 0.169
Sn 0.841 0.502 0.834
O 0.060 0.701 0.085
O 0.307 0.322 0.235
O 0.970 0.966 0.275
O 0.407 0.080 0.075
O 0.451 0.636 0.083
O 0.564 0.413 0.911
Mn 0.029 0.534 0.501
Mn 0.013 0.010 0.514
Cu 0.484 0.988 0.497
Mn 0.158 0.504 0.165
O 0.346 0.681 0.398
O 0.601 0.293 0.589
O 0.242 0.911 0.577
O 0.729 0.039 0.420
O 0.773 0.607 0.418
O 0.875 0.360 0.249
Mn 0.351 0.531 0.830
Cu 0.327 0.994 0.823
Cu 0.845 0.010 0.833
Sn 0.498 0.504 0.497
O 0.731 0.707 0.739
O 0.958 0.308 0.939
O 0.591 0.920 0.908
O 0.083 0.086 0.749
O 0.101 0.601 0.747
O 0.232 0.405 0.580
Energy 8.02 meV per atom.

O4: a 6.149, b 7.010, c 8.637, α 70.0, β 78.4, γ 75.4
Mn 0.546 0.468 0.975
Sn 0.010 0.682 0.829
Cu 1.000 0.820 0.184
Sn 0.499 0.992 0.998
O 0.322 0.779 0.161
O 0.670 0.226 0.860
O 0.027 0.625 0.074
O 0.959 0.384 0.923
O 0.354 0.623 0.788
O 0.654 0.769 0.867
Sn 0.438 0.207 0.357
Sn 0.991 0.327 0.166
Cu 0.995 0.506 0.495
Mn 0.500 0.671 0.342
O 0.331 0.446 0.468
O 0.676 0.871 0.202
O 0.050 0.279 0.405
O 0.975 0.026 0.282
O 0.345 0.234 0.128
O 0.646 0.401 0.207
Mn 0.505 0.840 0.664
Mn 0.993 0.997 0.499
Cu 0.997 0.181 0.818
Cu 0.501 0.338 0.666
O 0.320 0.124 0.799
O 0.673 0.554 0.521
O 0.010 0.986 0.714
O 0.980 0.719 0.587
O 0.333 0.927 0.474
O 0.662 0.062 0.532
Energy 10.57 meV per atom.

O5: a 6.936, b 6.887, c 8.072, α 110.6, β 109.1, γ 92.5
Sn 0.362 0.370 0.787
Mn 0.335 0.847 0.836
Cu 0.164 0.162 0.174
Sn 0.846 0.329 0.835
O 0.103 0.363 0.060
O 0.561 0.305 0.625
O 0.361 0.080 0.057
O 0.323 0.573 0.639
O 0.273 0.055 0.676
O 0.020 0.327 0.658
Sn 0.637 0.629 0.217
Mn 0.653 0.147 0.156
Cu 0.493 0.496 0.495
Mn 0.164 0.664 0.169
O 0.429 0.688 0.368
O 0.915 0.651 0.971
O 0.666 0.416 0.353
O 0.629 0.917 0.936
O 0.640 0.362 0.991
O 0.372 0.628 0.007
Sn 0.008 0.016 0.455
Mn 0.996 0.511 0.510
Cu 0.839 0.836 0.834
Cu 0.500 0.994 0.501
O 0.775 0.013 0.690
O 0.214 0.966 0.303
O 0.040 0.752 0.724
O 0.966 0.233 0.301
O 0.962 0.683 0.355
O 0.702 0.948 0.313
Energy 11.86 meV per atom.

O6: a 6.287, b 6.209, c 9.008, α 89.3, β 90.6, γ 105.3
Sn 0.433 0.438 0.168
Sn 0.506 0.992 0.001
Cu 0.003 0.002 0.166
Cu 0.995 0.501 0.990
O 0.079 0.324 0.160
O 0.951 0.692 0.153
O 0.321 0.061 0.177
O 0.697 0.974 0.181
O 0.595 0.339 0.993
O 0.411 0.650 0.995
Cu 0.499 0.505 0.503
Mn 0.504 0.992 0.333
Mn 0.998 0.002 0.501
Sn 0.989 0.508 0.332
O 0.037 0.309 0.508
O 0.957 0.694 0.513
O 0.304 0.040 0.483
O 0.692 0.958 0.491
O 0.640 0.379 0.335
O 0.348 0.626 0.335
Mn 0.526 0.514 0.825
Sn 0.494 0.001 0.661
Cu 0.998 0.996 0.830
Mn 0.003 0.498 0.679
O 0.068 0.322 0.831
O 0.911 0.667 0.826
O 0.294 0.009 0.833
O 0.699 0.972 0.829
O 0.609 0.349 0.667
O 0.389 0.649 0.668
Energy 15.39 meV per atom.

O7: a 6.858, b 6.858, c 8.009, α 109.2, β 109.2, γ 91.7
Cu 0.333 0.338 0.832
Mn 0.334 0.828 0.837
Mn 0.155 0.153 0.151
Sn 0.836 0.339 0.835
O 0.103 0.369 0.056
O 0.567 0.312 0.620
O 0.347 0.083 0.033
O 0.316 0.589 0.635
O 0.300 0.028 0.665
O 0.026 0.312 0.666
Cu 0.662 0.667 0.168
Sn 0.661 0.164 0.165
Cu 0.494 0.506 0.500
Mn 0.172 0.666 0.163
O 0.411 0.684 0.365
O 0.917 0.653 0.967
O 0.688 0.433 0.380
O 0.631 0.897 0.944
O 0.639 0.361 0.000
O 0.354 0.646 0.000
Cu 0.999 0.001 0.500
Sn 0.003 0.513 0.500
Mn 0.847 0.845 0.849
Sn 0.487 0.997 0.500
O 0.763 0.020 0.714
O 0.228 0.962 0.268
O 0.038 0.772 0.732
O 0.980 0.237 0.286
O 0.972 0.700 0.335
O 0.688 0.974 0.334
Energy 16.77 meV per atom.

O8: a 6.201, b 6.946, c 8.700, α 69.4, β 78.5, γ 75.8
Sn 0.451 0.540 0.017
Sn 0.989 0.672 0.823
Cu 0.001 0.831 0.170
Cu 0.502 0.003 0.001
O 0.335 0.770 0.142
O 0.676 0.216 0.863
O 0.053 0.631 0.059
O 0.975 0.367 0.934
O 0.346 0.585 0.786
O 0.646 0.739 0.863
Mn 0.521 0.144 0.334
Sn 0.999 0.324 0.171
Mn 0.999 0.511 0.491
Mn 0.497 0.690 0.333
O 0.312 0.484 0.472
O 0.676 0.880 0.194
O 0.033 0.292 0.407
O 0.973 0.023 0.283
O 0.347 0.262 0.142
O 0.653 0.399 0.209
Cu 0.494 0.843 0.660
Mn 0.005 0.003 0.500
Cu 0.997 0.163 0.833
Sn 0.502 0.321 0.667
O 0.315 0.113 0.821
O 0.687 0.541 0.510
O 0.019 0.973 0.720
O 0.962 0.719 0.585
O 0.364 0.926 0.455
O 0.634 0.097 0.539
Energy 22.57 meV per atom.

O9: a 6.099, b 6.946, c 8.791, α 69.1, β 78.0, γ 74.7
Cu 0.493 0.842 0.666
Mn 0.003 0.008 0.499
Mn 0.001 0.492 0.498
Cu 0.502 0.668 0.339
O 0.685 0.530 0.529
O 0.327 0.127 0.800
O 0.001 0.710 0.578
O 0.005 0.983 0.716
O 0.672 0.070 0.533
O 0.329 0.933 0.478
Sn 0.561 0.462 0.970
Sn 0.004 0.675 0.821
Cu 0.002 0.177 0.819
Mn 0.506 0.318 0.663
O 0.662 0.221 0.862
O 0.343 0.769 0.141
O 0.954 0.371 0.931
O 0.985 0.643 0.062
O 0.653 0.743 0.854
O 0.350 0.591 0.788
Sn 0.483 0.173 0.341
Mn 1.000 0.339 0.164
Sn 0.001 0.793 0.216
Cu 0.493 0.996 0.001
O 0.652 0.924 0.211
O 0.337 0.422 0.466
O 0.007 0.046 0.275
O 0.027 0.290 0.405
O 0.675 0.388 0.194
O 0.325 0.296 0.131
Energy 57.87 meV per atom.

O10: a 6.851, b 7.164, c 8.572, α 98.1, β 109.0, γ 115.6
Sn 0.725 0.569 0.159
Cu 0.664 0.002 0.170
Cu 0.159 0.993 0.158
Mn 0.830 0.500 0.828
O 0.019 0.675 0.067
O 0.260 0.297 0.246
O 0.913 0.909 0.242
O 0.404 0.066 0.081
O 0.420 0.596 0.084
O 0.543 0.372 0.903
Sn 0.081 0.583 0.508
Cu 0.991 0.999 0.497
Mn 0.512 0.012 0.502
Cu 0.157 0.491 0.158
O 0.393 0.712 0.454
O 0.622 0.308 0.591
O 0.264 0.936 0.588
O 0.731 0.061 0.417
O 0.778 0.619 0.421
O 0.913 0.416 0.248
Sn 0.249 0.416 0.826
Mn 0.349 0.007 0.849
Mn 0.836 0.993 0.840
Sn 0.499 0.491 0.491
O 0.728 0.694 0.752
O 0.933 0.290 0.865
O 0.611 0.953 0.922
O 0.082 0.067 0.760
O 0.127 0.630 0.758
O 0.221 0.381 0.576
Energy 60.34 meV per atom.

O11: a 6.337, b 6.787, c 8.712, α 69.8, β 78.2, γ 76.2
Sn 0.568 0.795 0.646
Sn 0.510 0.018 0.992
Mn 0.004 0.188 0.818
Mn 0.008 0.670 0.832
O 0.034 0.969 0.724
O 0.928 0.713 0.618
O 0.307 0.127 0.818
O 0.680 0.544 0.531
O 0.631 0.764 0.889
O 0.364 0.597 0.794
Cu 0.491 0.163 0.339
Cu 0.497 0.321 0.665
Cu 0.995 0.492 0.508
Mn 0.991 0.010 0.500
O 0.026 0.292 0.393
O 0.962 0.023 0.279
O 0.297 0.457 0.499
O 0.702 0.846 0.177
O 0.641 0.085 0.533
O 0.369 0.899 0.452
Sn 0.432 0.534 0.025
Sn 0.491 0.656 0.346
Mn 0.000 0.823 0.178
Cu 0.988 0.325 0.169
O 0.077 0.620 0.060
O 0.964 0.384 0.932
O 0.311 0.797 0.146
O 0.697 0.222 0.837
O 0.604 0.432 0.221
O 0.383 0.227 0.123
Energy 61.48 meV per atom.

O12: a 6.175, b 6.981, c 8.675, α 68.5, β 78.2, γ 75.4
Cu 0.496 0.506 0.998
Mn 0.991 0.671 0.831
Cu 0.002 0.845 0.155
Mn 0.506 0.980 0.002
O 0.327 0.791 0.141
O 0.677 0.195 0.868
O 0.006 0.649 0.048
O 0.994 0.380 0.913
O 0.340 0.593 0.793
O 0.659 0.738 0.865
Sn 0.552 0.127 0.318
Sn 0.005 0.335 0.157
Sn 0.000 0.561 0.445
Cu 0.499 0.666 0.328
O 0.334 0.437 0.473
O 0.661 0.899 0.199
O 0.000 0.292 0.409
O 0.954 0.031 0.288
O 0.346 0.262 0.130
O 0.658 0.402 0.194
Mn 0.480 0.848 0.684
Mn 1.000 0.004 0.513
Cu 0.999 0.155 0.838
Sn 0.482 0.351 0.683
O 0.327 0.097 0.813
O 0.663 0.570 0.526
O 0.019 0.954 0.737
O 0.993 0.712 0.602
O 0.331 0.949 0.483
O 0.661 0.067 0.550
Energy 65.35 meV per atom.

O13: a 6.103, b 7.046, c 8.739, α 68.6, β 78.4, γ 75.1
Mn 0.511 0.496 0.995
Cu 0.010 0.660 0.843
Sn 0.997 0.878 0.120
Mn 0.499 0.010 0.995
O 0.342 0.785 0.125
O 0.674 0.226 0.868
O 0.002 0.607 0.100
O 0.987 0.356 0.949
O 0.344 0.600 0.810
O 0.672 0.717 0.873
Sn 0.435 0.221 0.353
Mn 0.996 0.337 0.162
Cu 0.992 0.502 0.490
Cu 0.500 0.673 0.324
O 0.325 0.451 0.461
O 0.656 0.905 0.190
O 0.040 0.297 0.388
O 0.998 0.046 0.264
O 0.331 0.281 0.127
O 0.665 0.391 0.194
Sn 0.572 0.772 0.647
Sn 0.998 0.998 0.509
Mn 0.999 0.170 0.839
Cu 0.490 0.332 0.673
O 0.320 0.120 0.815
O 0.659 0.552 0.525
O 0.008 0.976 0.742
O 0.944 0.705 0.592
O 0.347 0.931 0.471
O 0.647 0.072 0.537
Energy 74.77 meV per atom.

## Every temperature

Canonical Monte Carlo (mchammer), cooling 16 boxes of 6×6×12 cells with 1728 shared sites, for about 87 kept sweeps at each temperature. Energies are from the lowest ordering in DFT, and ± is the standard error over the boxes. Vibrations are left out. The random limit, as the mean of 60 random fillings of one box, has 78.20 meV per atom (its height over that ordering's fitted energy varies by ± 9.92 over refits), and an entropy of 0.4394 k per atom, from which the rest is integrated. Its error grows on cooling, and can take it below zero
| T (K) | Energy (meV/atom) | Heat capacity (k per shared site) | Entropy (k/atom) | Free energy (meV/atom) |
| --- | --- | --- | --- | --- |
| 40000 | 71.01 ± 0.09 | 0.005 ± 0.000 | 0.4384 | −1440.13 |
| 16000 | 60.42 ± 0.10 | 0.029 ± 0.001 | 0.4330 | −536.62 |
| 9000 | 47.33 ± 0.12 | 0.082 ± 0.004 | 0.4198 | −278.28 |
| 6000 | 35.44 ± 0.10 | 0.122 ± 0.007 | 0.4007 | −171.73 |
| 4000 | 24.28 ± 0.07 | 0.168 ± 0.009 | 0.3737 | −104.53 |
| 3000 | 18.29 ± 0.07 | 0.175 ± 0.009 | 0.3534 | −73.08 |
| 2400 | 14.47 ± 0.04 | 0.181 ± 0.009 | 0.3368 | −55.19 |
| 2000 | 11.33 ± 0.04 | 0.226 ± 0.012 | 0.3201 | −43.84 |
| 1700 | 8.56 ± 0.03 | 0.285 ± 0.011 | 0.3026 | −35.77 |
| 1502 | 6.29 ± 0.03 | 0.340 ± 0.010 | 0.2861 | −30.74 |
| 1450 | 5.59 ± 0.03 | 0.338 ± 0.014 | 0.2806 | −29.47 |
| 1386 | 4.80 ± 0.02 | 0.367 ± 0.016 | 0.2741 | −27.94 |
| 1328 | 4.07 ± 0.02 | 0.362 ± 0.012 | 0.2678 | −26.58 |
| 1271 | 3.34 ± 0.02 | 0.380 ± 0.010 | 0.2614 | −25.28 |
| 1200 | 2.34 ± 0.02 | 0.381 ± 0.006 | 0.2520 | −23.71 |
| 1155 | 1.80 ± 0.02 | 0.373 ± 0.016 | 0.2466 | −22.75 |
| 1097 | 1.02 ± 0.01 | 0.351 ± 0.013 | 0.2386 | −21.53 |
| 1050 | 0.38 ± 0.02 | 0.368 ± 0.012 | 0.2317 | −20.58 |
| 982 | −0.49 ± 0.02 | 0.393 ± 0.015 | 0.2217 | −19.25 |
| 924 | −1.27 ± 0.03 | 0.354 ± 0.014 | 0.2122 | −18.17 |
| 900 | −1.61 ± 0.04 | 0.382 ± 0.022 | 0.2078 | −17.73 |
| 780 | −3.15 ± 0.02 | 0.360 ± 0.019 | 0.1865 | −15.69 |
| 680 | −4.46 ± 0.04 | 0.296 ± 0.027 | 0.1656 | −14.16 |
| 600 | −5.36 ± 0.05 | 0.221 ± 0.015 | 0.1492 | −13.07 |
| 520 | −6.24 ± 0.04 | 0.238 ± 0.028 | 0.1308 | −12.10 |
| 450 | −6.98 ± 0.04 | 0.201 ± 0.019 | 0.1130 | −11.36 |
| 390 | −7.72 ± 0.04 | 0.198 ± 0.019 | 0.0924 | −10.83 |
| 340 | −8.23 ± 0.03 | 0.164 ± 0.030 | 0.0762 | −10.46 |
| 300 | −8.66 ± 0.04 | 0.221 ± 0.040 | 0.0604 | −10.23 |
| 260 | −8.98 ± 0.03 | 0.099 ± 0.014 | 0.0473 | −10.04 |
| 225 | −9.22 ± 0.03 | 0.076 ± 0.011 | 0.0358 | −9.91 |
| 195 | −9.37 ± 0.04 | 0.029 ± 0.004 | 0.0274 | −9.83 |
| 170 | −9.47 ± 0.03 | 0.029 ± 0.005 | 0.0210 | −9.78 |
| 145 | −9.52 ± 0.03 | 0.021 ± 0.007 | 0.0173 | −9.74 |
| 125 | −9.56 ± 0.03 | 0.008 ± 0.002 | 0.0139 | −9.71 |
| 105 | −9.59 ± 0.03 | 0.011 ± 0.003 | 0.0111 | −9.69 |
| 90 | −9.60 ± 0.03 | 0.004 ± 0.001 | 0.0099 | −9.67 |
| 75 | −9.61 ± 0.03 | 0.008 ± 0.002 | 0.0085 | −9.66 |
| 62 | −9.62 ± 0.03 | 0.004 ± 0.002 | 0.0060 | −9.65 |
| 50 | −9.63 ± 0.03 | 0.004 ± 0.001 | 0.0046 | −9.65 |
| 40 | −9.64 ± 0.03 | 0.020 ± 0.017 | 0.0025 | −9.64 |

Order of Mn/Cu/Sn in those boxes. α is the Warren–Cowley parameter of a shell, with its number of neighbours: negative where unlike neighbours are commoner than by chance. The strongest wave's share of the occupations' variance, and the correlation beyond a quarter of the box along each axis (a root mean square), are near 0 without long-range order. Both leave out the order that comes from each element's preference for kinds of site, which the next table has, so they are also 0 in a crystal that is fully ordered in that way
| T (K) | α at 3.00 Å (2) | α at 3.46 Å (8) | α at 3.75 Å (2) | α at 4.81 Å (4) | α at 4.97 Å (2) | Strongest wave | Far along a | Far along b | Far along c |
| --- | --- | --- | --- | --- | --- | --- | --- | --- | --- |
| 40000 | 0.002 | −0.003 | −0.003 | 0.000 | −0.001 | 0.010 | 0.02 | 0.02 | 0.02 |
| 16000 | 0.016 | −0.010 | −0.003 | −0.001 | −0.001 | 0.010 | 0.02 | 0.02 | 0.02 |
| 9000 | 0.045 | −0.026 | −0.010 | 0.001 | 0.001 | 0.010 | 0.02 | 0.02 | 0.02 |
| 6000 | 0.083 | −0.049 | −0.007 | 0.009 | 0.011 | 0.010 | 0.02 | 0.02 | 0.02 |
| 4000 | 0.131 | −0.083 | 0.006 | 0.027 | 0.032 | 0.010 | 0.02 | 0.02 | 0.02 |
| 3000 | 0.173 | −0.112 | 0.018 | 0.048 | 0.052 | 0.010 | 0.02 | 0.02 | 0.02 |
| 2400 | 0.215 | −0.139 | 0.031 | 0.066 | 0.072 | 0.010 | 0.02 | 0.02 | 0.02 |
| 2000 | 0.252 | −0.165 | 0.044 | 0.085 | 0.090 | 0.010 | 0.02 | 0.02 | 0.02 |
| 1700 | 0.296 | −0.187 | 0.054 | 0.098 | 0.103 | 0.010 | 0.02 | 0.02 | 0.02 |
| 1502 | 0.337 | −0.206 | 0.058 | 0.107 | 0.114 | 0.010 | 0.02 | 0.02 | 0.02 |
| 1450 | 0.348 | −0.212 | 0.060 | 0.111 | 0.117 | 0.010 | 0.02 | 0.02 | 0.02 |
| 1386 | 0.364 | −0.218 | 0.060 | 0.113 | 0.119 | 0.010 | 0.02 | 0.02 | 0.02 |
| 1328 | 0.378 | −0.224 | 0.063 | 0.116 | 0.123 | 0.010 | 0.02 | 0.02 | 0.02 |
| 1271 | 0.393 | −0.231 | 0.063 | 0.119 | 0.125 | 0.010 | 0.02 | 0.02 | 0.02 |
| 1200 | 0.413 | −0.238 | 0.063 | 0.122 | 0.128 | 0.011 | 0.02 | 0.02 | 0.03 |
| 1155 | 0.423 | −0.242 | 0.063 | 0.125 | 0.130 | 0.011 | 0.02 | 0.02 | 0.03 |
| 1097 | 0.440 | −0.248 | 0.062 | 0.126 | 0.132 | 0.012 | 0.02 | 0.02 | 0.03 |
| 1050 | 0.453 | −0.253 | 0.060 | 0.127 | 0.132 | 0.012 | 0.02 | 0.02 | 0.03 |
| 982 | 0.471 | −0.259 | 0.058 | 0.129 | 0.133 | 0.013 | 0.02 | 0.02 | 0.04 |
| 924 | 0.486 | −0.264 | 0.056 | 0.132 | 0.134 | 0.015 | 0.02 | 0.02 | 0.05 |
| 900 | 0.491 | −0.266 | 0.054 | 0.135 | 0.137 | 0.016 | 0.02 | 0.02 | 0.05 |
| 780 | 0.519 | −0.275 | 0.045 | 0.140 | 0.139 | 0.018 | 0.02 | 0.02 | 0.08 |
| 680 | 0.533 | −0.286 | 0.046 | 0.163 | 0.158 | 0.021 | 0.02 | 0.03 | 0.11 |
| 600 | 0.542 | −0.291 | 0.032 | 0.172 | 0.163 | 0.024 | 0.02 | 0.03 | 0.13 |
| 520 | 0.539 | −0.300 | 0.027 | 0.197 | 0.188 | 0.029 | 0.03 | 0.03 | 0.14 |
| 450 | 0.535 | −0.306 | 0.010 | 0.215 | 0.207 | 0.034 | 0.04 | 0.03 | 0.16 |
| 390 | 0.532 | −0.312 | −0.002 | 0.229 | 0.254 | 0.058 | 0.07 | 0.06 | 0.18 |
| 340 | 0.528 | −0.315 | −0.011 | 0.234 | 0.301 | 0.093 | 0.10 | 0.10 | 0.20 |
| 300 | 0.525 | −0.317 | −0.017 | 0.234 | 0.340 | 0.129 | 0.14 | 0.14 | 0.23 |
| 260 | 0.520 | −0.317 | −0.019 | 0.231 | 0.372 | 0.148 | 0.16 | 0.16 | 0.25 |
| 225 | 0.518 | −0.318 | −0.020 | 0.227 | 0.397 | 0.167 | 0.18 | 0.17 | 0.28 |
| 195 | 0.514 | −0.318 | −0.020 | 0.225 | 0.411 | 0.177 | 0.19 | 0.18 | 0.29 |
| 170 | 0.512 | −0.319 | −0.021 | 0.224 | 0.424 | 0.185 | 0.19 | 0.19 | 0.30 |
| 145 | 0.512 | −0.319 | −0.021 | 0.223 | 0.429 | 0.189 | 0.20 | 0.19 | 0.31 |
| 125 | 0.512 | −0.318 | −0.021 | 0.223 | 0.433 | 0.191 | 0.20 | 0.19 | 0.31 |
| 105 | 0.511 | −0.318 | −0.021 | 0.223 | 0.436 | 0.191 | 0.20 | 0.20 | 0.31 |
| 90 | 0.511 | −0.319 | −0.021 | 0.223 | 0.437 | 0.192 | 0.20 | 0.20 | 0.31 |
| 75 | 0.512 | −0.318 | −0.021 | 0.222 | 0.438 | 0.193 | 0.20 | 0.20 | 0.31 |
| 62 | 0.512 | −0.318 | −0.021 | 0.222 | 0.440 | 0.193 | 0.20 | 0.20 | 0.31 |
| 50 | 0.512 | −0.318 | −0.021 | 0.222 | 0.441 | 0.194 | 0.20 | 0.20 | 0.32 |
| 40 | 0.512 | −0.318 | −0.021 | 0.222 | 0.442 | 0.195 | 0.20 | 0.20 | 0.32 |

The three sizes side by side, as 3×3×6 / 4×4×12 / 6×6×12 cells, with about 2667 / 325 / 87 kept sweeps at each temperature. A larger box whose energy stays above a smaller one's may have fallen out of equilibrium, and its entropy is then too high
| T (K) | Energy (meV/atom) | Heat capacity (k per shared site) | Strongest wave of Mn/Cu/Sn |
| --- | --- | --- | --- |
| 40000 | 71.07 / 70.86 / 71.01 | 0.01 / 0.01 / 0.00 | 0.07 / 0.02 / 0.01 |
| 16000 | 60.39 / 60.30 / 60.42 | 0.03 / 0.03 / 0.03 | 0.07 / 0.02 / 0.01 |
| 9000 | 47.28 / 47.33 / 47.33 | 0.09 / 0.08 / 0.08 | 0.07 / 0.02 / 0.01 |
| 6000 | 35.25 / 35.45 / 35.44 | 0.14 / 0.14 / 0.12 | 0.06 / 0.02 / 0.01 |
| 4000 | 24.15 / 24.31 / 24.28 | 0.16 / 0.17 / 0.17 | 0.06 / 0.02 / 0.01 |
| 3000 | 18.37 / 18.52 / 18.29 | 0.17 / 0.18 / 0.18 | 0.06 / 0.02 / 0.01 |
| 2400 | 14.51 / 14.45 / 14.47 | 0.20 / 0.20 / 0.18 | 0.06 / 0.02 / 0.01 |
| 2000 | 11.38 / 11.36 / 11.33 | 0.25 / 0.25 / 0.23 | 0.06 / 0.02 / 0.01 |
| 1700 | 8.50 / 8.55 / 8.56 | 0.31 / 0.31 / 0.28 | 0.06 / 0.02 / 0.01 |
| 1502 | 6.20 / 6.35 / 6.29 | 0.36 / 0.34 / 0.34 | 0.06 / 0.02 / 0.01 |
| 1450 | 5.50 / 5.66 / 5.59 | 0.38 / 0.36 / 0.34 | 0.06 / 0.02 / 0.01 |
| 1386 | 4.73 / 4.86 / 4.80 | 0.39 / 0.35 / 0.37 | 0.06 / 0.02 / 0.01 |
| 1328 | 3.94 / 4.10 / 4.07 | 0.40 / 0.37 / 0.36 | 0.06 / 0.02 / 0.01 |
| 1271 | 3.11 / 3.34 / 3.34 | 0.39 / 0.38 / 0.38 | 0.06 / 0.02 / 0.01 |
| 1200 | 2.21 / 2.42 / 2.34 | 0.41 / 0.38 / 0.38 | 0.06 / 0.02 / 0.01 |
| 1155 | 1.54 / 1.83 / 1.80 | 0.41 / 0.37 / 0.37 | 0.06 / 0.02 / 0.01 |
| 1097 | 0.73 / 1.07 / 1.02 | 0.41 / 0.39 / 0.35 | 0.06 / 0.02 / 0.01 |
| 1050 | 0.01 / 0.40 / 0.38 | 0.41 / 0.40 / 0.37 | 0.06 / 0.02 / 0.01 |
| 982 | −0.98 / −0.49 / −0.49 | 0.38 / 0.37 / 0.39 | 0.07 / 0.02 / 0.01 |
| 924 | −1.75 / −1.29 / −1.27 | 0.41 / 0.38 / 0.35 | 0.07 / 0.03 / 0.02 |
| 900 | −2.13 / −1.55 / −1.61 | 0.38 / 0.39 / 0.38 | 0.07 / 0.03 / 0.02 |
| 780 | −3.65 / −3.18 / −3.15 | 0.37 / 0.33 / 0.36 | 0.07 / 0.04 / 0.02 |
| 680 | −4.84 / −4.36 / −4.46 | 0.33 / 0.29 / 0.30 | 0.08 / 0.04 / 0.02 |
| 600 | −5.74 / −5.45 / −5.36 | 0.35 / 0.25 / 0.22 | 0.09 / 0.05 / 0.02 |
| 520 | −6.70 / −6.38 / −6.24 | 0.31 / 0.28 / 0.24 | 0.10 / 0.05 / 0.03 |
| 450 | −7.35 / −7.34 / −6.98 | 0.33 / 0.32 / 0.20 | 0.11 / 0.07 / 0.03 |
| 390 | −7.96 / −8.03 / −7.72 | 0.27 / 0.30 / 0.20 | 0.13 / 0.09 / 0.06 |
| 340 | −8.39 / −8.51 / −8.23 | 0.19 / 0.20 / 0.16 | 0.13 / 0.12 / 0.09 |
| 300 | −8.87 / −8.88 / −8.66 | 0.32 / 0.20 / 0.22 | 0.17 / 0.16 / 0.13 |
| 260 | −9.71 / −9.12 / −8.98 | 0.28 / 0.17 / 0.10 | 0.28 / 0.17 / 0.15 |
| 225 | −9.94 / −9.41 / −9.22 | 0.02 / 0.08 / 0.08 | 0.33 / 0.20 / 0.17 |
| 195 | −9.95 / −9.53 / −9.37 | 0.00 / 0.06 / 0.03 | 0.33 / 0.21 / 0.18 |
| 170 | −9.95 / −9.63 / −9.47 | 0.00 / 0.02 / 0.03 | 0.33 / 0.23 / 0.19 |
| 145 | −9.95 / −9.70 / −9.52 | 0.00 / 0.02 / 0.02 | 0.33 / 0.24 / 0.19 |
| 125 | −9.95 / −9.72 / −9.56 | 0.00 / 0.01 / 0.01 | 0.33 / 0.24 / 0.19 |
| 105 | −9.95 / −9.72 / −9.59 | 0.00 / 0.00 / 0.01 | 0.33 / 0.24 / 0.19 |
| 90 | −9.95 / −9.72 / −9.60 | 0.00 / 0.01 / 0.00 | 0.33 / 0.24 / 0.19 |
| 75 | −9.95 / −9.72 / −9.61 | 0.00 / 0.01 / 0.01 | 0.33 / 0.24 / 0.19 |
| 62 | −9.95 / −9.72 / −9.62 | 0.00 / 0.00 / 0.00 | 0.33 / 0.24 / 0.19 |
| 50 | −9.95 / −9.73 / −9.63 | 0.00 / 0.00 / 0.00 | 0.33 / 0.24 / 0.19 |
| 40 | −9.95 / −9.74 / −9.64 | 0.00 / 0.00 / 0.02 | 0.33 / 0.24 / 0.19 |
